# Thermoelectric transport: SrCoCu3O4, polymorph S185

The nominal charges in SrCoCu3O4 are Sr +2, Co +3, Cu +1 and O -2.

Seebeck coefficient from the bands alone at 300 K, by net doping, for S185 with a gap of 0.78 eV, in μV/K (VASP, r²SCAN+U without spin–orbit coupling; BoltzTraP2; ± is the largest change with a tenth of the k-points left out)
| State | Carriers | 10¹⁸ per cm³ | 10¹⁹ | 10²⁰ | 10¹⁹, with the rate following the density of states |
| --- | --- | --- | --- | --- | --- |
| S185 | holes | +522 | +327 ± 1 | +158 | +254 |
| S185 | electrons (too heavy for band transport) | −666 | −467 ± 1 | −272 | −406 |

Spins
U − J is 4 eV on Co d, as fixed by matching half of HSE06's gap in this compound. The moments were started parallel, as in the lowest of the calculated orders, and the cell ended with 8.0 μB. That state is kept at every temperature. That parts the two spins' edges by 143 meV for holes and 797 meV for electrons. Once heat disorders the moments both spins would count alike, which can double a band's effective density of states and add up to (k/e) ln 2 to the size of its Seebeck coefficient.

No power factor or zT
Neither is given for holes and electrons, since their scattering wasn't calculated.
